# Phonons of CaSnO3 in DFT: Ca2Sn5I2O6

Calculated with VASP (r²SCAN+rVV10) and phonopy.

## The displacements

| Run | Atom | Displacement (Å) | Energy above the undisplaced cell (meV) | Restoring force over displacement (eV/Å²) | Electronic steps |
| --- | --- | --- | --- | --- | --- |
| 1 | O 1 | 0.0000 0.0000 −0.0200 | 2.25 | 13.640 | 13 |
| 2 | O 1 | −0.0102 −0.0141 −0.0099 | 2.25 | 13.631 | 13 |
| 3 | O 1 | −0.0102 0.0141 0.0099 | 2.32 | 9.515 | 20 |
| 4 | O 33 | −0.0102 −0.0141 −0.0099 | 3.44 | 15.483 | 12 |
| 5 | O 33 | 0.0000 0.0000 −0.0200 | 2.54 | 9.320 | 13 |
| 6 | Ca 49 | −0.0102 −0.0141 −0.0099 | 1.70 | 8.828 | 12 |
| 7 | Ca 49 | 0.0000 0.0000 −0.0200 | 1.87 | 8.607 | 15 |
| 8 | Sn 65 | 0.0000 0.0000 −0.0200 | 5.37 | 26.775 | 22 |
| 9 | Sn 65 | −0.0102 −0.0141 −0.0099 | 5.73 | 28.635 | 15 |
| 10 | Sn 65 | −0.0102 0.0141 0.0099 | 5.22 | 26.071 | 14 |
| 11 | O 1 | 0.0000 0.0000 0.0200 | 3.32 | 14.116 | 12 |
| 12 | O 1 | 0.0102 0.0141 0.0099 | 3.10 | 14.217 | 11 |
| 13 | O 1 | 0.0102 −0.0141 −0.0099 | 1.59 | 9.931 | 13 |
| 14 | O 33 | 0.0102 0.0141 0.0099 | 2.69 | 15.148 | 17 |
| 15 | O 33 | 0.0000 0.0000 0.0200 | 1.31 | 9.707 | 14 |
| 16 | Ca 49 | 0.0102 0.0141 0.0099 | 1.81 | 8.541 | 14 |
| 17 | Ca 49 | 0.0000 0.0000 0.0200 | 1.65 | 8.906 | 12 |
| 18 | Sn 65 | 0.0000 0.0000 0.0200 | 5.38 | 26.792 | 18 |
| 19 | Sn 65 | 0.0102 0.0141 0.0099 | 5.73 | 28.627 | 13 |
| 20 | Sn 65 | 0.0102 −0.0141 −0.0099 | 5.23 | 26.068 | 19 |

## The run that the report quotes

```
DAV:  12    -0.105834803661E+04    0.95569E-05   -0.41201E-05  1240   0.728E-02    0.383E-02
DAV:  13    -0.105834801405E+04    0.22565E-04   -0.37678E-06   640   0.529E-02    0.196E-02
DAV:  14    -0.105834801776E+04   -0.37087E-05   -0.29913E-06   624   0.364E-02    0.162E-02
DAV:  15    -0.105834801491E+04    0.28502E-05   -0.32119E-06   624   0.248E-02    0.997E-03
DAV:  16    -0.105834801090E+04    0.40064E-05   -0.21395E-06   624   0.220E-02    0.438E-03
DAV:  17    -0.105834800845E+04    0.24475E-05   -0.16062E-06   624   0.190E-02    0.461E-03
DAV:  18    -0.105834800954E+04   -0.10890E-05   -0.11861E-06   624   0.173E-02
   1 F= -.10583480E+04 E0= -.10583480E+04  d E =-.174477E-25
```

```
  FREE ENERGIE OF THE ION-ELECTRON SYSTEM (eV)
  ---------------------------------------------------
  free  energy   TOTEN  =     -1058.34800954 eV

  energy  without entropy=    -1058.34800954  energy(sigma->0) =    -1058.34800954
 POSITION                                       TOTAL-FORCE (eV/Angst)
 -----------------------------------------------------------------------------------
     -6.80996      3.50328     -7.16253         0.000766     -0.005143     -0.028743
     -6.80996      3.50328     -1.66665         0.013310     -0.005901     -0.022514
     -6.80996     -4.36679    -12.65840         0.007250     -0.004139     -0.043343
     -6.80996     -4.36679     -7.16253         0.046186      0.014856      0.077880
     -7.37211      4.36679      1.08129        -0.017685      0.007248     -0.011963
     -7.37211      4.36679     -4.41459        -0.001496      0.007494     -0.029265
     -7.37211     -3.50328     -4.41459        -0.060413      0.021391      0.040698
     -7.37211     -3.50328     -9.91047        -0.002965      0.009278     -0.042716
     -9.64638      0.43176     -6.57716         0.002565      0.008960      0.023184
     -9.64638      0.43176     -1.08129         0.000905      0.000943      0.031071
     -3.97355      0.43176     -6.57716         0.008959      0.011028      0.021954
     -3.97355      0.43176     -1.08129         0.004084      0.004028      0.025570
     -4.53570     -0.43176     -3.82922        -0.002770     -0.016340      0.032871
     -4.53570     -0.43176     -9.32510        -0.000853     -0.002659      0.022013
    -10.20853     -0.43176     -3.82922        -0.004009     -0.011157      0.023834
    -10.20853     -0.43176     -9.32510        -0.007879     -0.000271      0.021519
     -4.53570     -3.50328     -3.82922         0.047658      0.031698      0.140034
     -4.53570     -3.50328     -9.32510        -0.000791      0.008540      0.006948
     -4.53570      4.36679      1.66665         0.005118      0.007102      0.027151
     -4.53570      4.36679     -3.82922        -0.007129      0.007377      0.021349
     -3.97355     -4.36679    -12.07304         0.004812     -0.003693      0.006097
     -3.97355     -4.36679     -6.57716        -0.046685      0.006537      0.088222
     -3.97355      3.50328     -6.57716         0.006145     -0.005475      0.020004
     -3.97355      3.50328     -1.08129        -0.009571     -0.005764      0.037506
     -1.69928     -0.43176     -4.41459        -0.003862     -0.009009     -0.024262
     -1.69928     -0.43176     -9.91047         0.000480     -0.001673     -0.027486
     -7.37211     -0.43176     -4.41459        -0.006837     -0.012376     -0.019027
     -7.37211     -0.43176     -9.91047        -0.005846     -0.003465     -0.026340
     -6.80996      0.43176     -7.16253        -0.000219      0.012930     -0.028199
     -6.80996      0.43176     -1.66665         0.004828      0.002436     -0.025757
     -1.13713      0.43176     -7.16253         0.006873      0.010395     -0.027501
     -1.13713      0.43176     -1.66665         0.005911     -0.002046     -0.016788
     -5.89611      1.96752      0.57740         0.006741      0.001848      0.033677
     -5.89611      1.96752     -4.91848         0.005975     -0.000385      0.029126
     -5.89611     -5.90255     -4.91848         0.003319     -0.026867      0.077059
     -5.89611     -5.90255    -10.41436         0.006376     -0.001864      0.021238
     -2.61314     -1.96752     -2.17054        -0.013840     -0.013110      0.023567
     -2.61314     -1.96752     -7.66642        -0.000681      0.010872      0.029356
     -8.28597     -1.96752     -2.17054        -0.001210     -0.008651      0.024245
     -8.28597     -1.96752     -7.66642        -0.016284      0.017736      0.029130
     -8.73252      1.96752     -8.82121        -0.003717      0.018153     -0.032417
     -8.73252      1.96752     -3.32533         0.011661     -0.007898     -0.037055
     -3.05969      1.96752     -8.82121         0.012252      0.011069     -0.032193
     -3.05969      1.96752     -3.32533        -0.001004     -0.012577     -0.038128
     -5.44955     -1.96752    -11.56915        -0.006655     -0.001764     -0.040394
     -5.44955     -1.96752     -6.07327        -0.009621     -0.026672      0.015790
     -5.44955      5.90255     -6.07327        -0.007189     -0.000411     -0.032288
     -5.44955      5.90255     -0.57740        -0.006427      0.001553     -0.027713
     -8.20121      1.96752     -5.57453        -0.011687     -0.001465      0.012413
     -8.20121      1.96752     -0.07866        -0.015921      0.005003     -0.009247
     -2.52838      1.96752     -5.57453        -0.014185     -0.000906      0.013930
     -2.52838      1.96752     -0.07866        -0.013240      0.003176     -0.019564
     -5.98086      5.90255      2.66928         0.014502      0.003665      0.007592
     -5.98086      5.90255     -2.82659         0.012076     -0.003797      0.008269
     -5.98086     -1.96752     -2.82659         0.004136      0.039810      0.039345
     -5.98086     -1.96752     -8.32247         0.014096     -0.031558      0.036781
     -5.36480     -5.90255    -13.66103        -0.011735     -0.032380      0.022874
     -5.36480     -5.90255     -8.16516        -0.022435      0.038781      0.025877
     -5.36480      1.96752     -8.16516        -0.013924     -0.003789     -0.005844
     -5.36480      1.96752     -2.66928        -0.011480      0.003438     -0.006267
     -3.14445     -1.96752     -5.41722         0.012577      0.002904     -0.033072
     -3.14445     -1.96752    -10.91310         0.012272     -0.000334     -0.000275
     -8.81728     -1.96752     -5.41722         0.010692      0.004779     -0.022537
     -8.81728     -1.96752    -10.91310         0.014366     -0.001179     -0.001405
     -5.67283     -3.93504     -5.47588         0.010585     -0.018297     -0.535833
     -5.67283     -3.93504    -10.99175        -0.002460      0.002627      0.029059
     -5.67283      3.93504     -0.00000         0.002893     -0.006314     -0.016737
     -5.67283      3.93504     -5.49588         0.000110      0.000598      0.008250
     -2.83642     -3.93504     -2.74794         0.046831     -0.009907      0.029056
     -2.83642     -3.93504     -8.24381        -0.027777     -0.005251      0.029755
     -2.83642      3.93504      2.74794        -0.028124     -0.004855      0.028891
     -2.83642      3.93504     -2.74794         0.046922     -0.010715      0.029309
     -8.50924     -0.00000     -8.24381         0.007066     -0.016604      0.005522
     -8.50924     -0.00000     -2.74794        -0.004340      0.014480     -0.001605
     -2.83642      0.00000     -8.24381        -0.004435     -0.011729      0.005617
     -2.83642      0.00000     -2.74794         0.001729      0.017933     -0.001484
      0.00000      0.00000      0.00000         0.002355     -0.012840     -0.011057
      0.00000      0.00000     -5.49588        -0.000378      0.001802      0.003255
     -5.67283      0.00000      0.00000        -0.000186      0.002608      0.002978
     -5.67283      0.00000     -5.49588         0.002562     -0.013848     -0.010846
 -----------------------------------------------------------------------------------
    total drift:                               -0.000678     -0.000116     -0.000654
```

## Frequencies at the wave vectors that the supercell holds, in THz

(0.500, 0.500, 0.000): 2.92 2.92 3.08 3.08 4.10 4.10 4.32 4.32 4.68 4.68 4.72 4.72 4.86 4.86 5.77 5.77 6.49 6.49 6.67 6.67 6.82 6.82 6.83 6.83 7.39 7.39 8.23 8.23 9.86 9.86 9.89 9.89 9.93 9.93 11.09 11.09 11.48 11.48 11.68 11.68 12.45 12.45 12.53 12.53 14.38 14.38 14.97 14.97 15.32 15.32 18.29 18.29 18.84 18.84 18.84 18.84 20.86 20.86 21.31 21.31

(0.000, 0.500, 0.500): 3.19 3.19 3.19 3.19 3.92 3.92 3.92 3.92 4.62 4.62 4.62 4.62 6.10 6.10 6.10 6.10 6.58 6.58 6.58 6.58 7.24 7.24 7.24 7.24 8.11 8.11 8.11 8.11 9.05 9.05 9.05 9.05 10.40 10.40 10.40 10.40 11.65 11.65 11.65 11.65 12.48 12.48 12.48 12.48 14.31 14.31 14.31 14.31 17.38 17.38 17.38 17.38 17.65 17.65 17.65 17.65 21.80 21.80 21.80 21.80

(0.500, 0.000, 0.500): 3.25 3.25 3.43 3.43 3.57 3.57 3.99 3.99 4.52 4.52 4.61 4.61 5.63 5.63 6.15 6.15 6.41 6.41 6.56 6.56 7.23 7.23 7.38 7.38 7.60 7.60 8.31 8.31 8.77 8.77 9.06 9.06 10.25 10.25 10.63 10.63 11.38 11.38 11.47 11.47 12.35 12.35 12.43 12.43 14.84 14.84 14.94 14.94 17.03 17.03 17.29 17.29 17.34 17.34 17.68 17.68 21.80 21.80 21.83 21.83
